# The study of a defect in HSE06 for S4: KRb4Mg9Au4H27

Its self-consistent runs, the preliminary ones and those for corrections included. Energies and band edges depend on the cutoff and k-points, and different programs and functionals share no zero. A gap that is reported also takes in k-points off these meshes
| Program | Functional | Cutoff (eV) | Cell | Å³/atom | k-points | Energy (eV) | Band edges on its mesh (eV) | Pressure (GPa) | Largest force (eV/Å) |
| --- | --- | --- | --- | --- | --- | --- | --- | --- | --- |
| Our DFT code | r2scan+rvv10 | 500 | Rb4K1Mg9Au4H27 | 14.625 | 10 | −85063.45095 | 3.2826 6.0288 | 0.124 | 0.0314 |
| Our DFT code | r2scan+rvv10 | 500 | Rb4K1Mg9Au4H27 | 14.657 | 10 | −85063.45282 | 3.2741 6.0069 | −0.001 | 0.0015 |
| Our DFT code | r2scan+rvv10 | 500 | Rb4K1Mg9Au4H27 | 14.657 | 36 | −85063.45295 | 3.2741 6.0069 | −0.001 | 0.0015 |
| Our DFT code | r2scan (the frozen core as stored) | 500 | Rb4K1Mg9Au4H27 | 14.657 | 10 | −85087.59243 | 3.2887 6.0669 | 0.474 | 0.0286 |
| Our DFT code | r2scan (the frozen core as stored) | 500 | Rb4K1Mg9Au4H27 | 14.657 | 36 | −85087.59255 | 3.2887 6.0668 | 0.474 | 0.0286 |
| Our DFT code | r2scan (the frozen core as stored) | 500 | Rb4K1Mg9Au4H27 | 14.657 | 36 | −85087.59255 | 3.2887 6.0668 |  |  |
| Our DFT code | hse06 (the frozen core as stored) | 500 | Rb4K1Mg9Au4H27 | 14.657 | 6 | −84981.86263 | 2.9756 6.1623 |  |  |
| Our DFT code | r2scan (the frozen core as stored) | 500 | Rb4K1Mg9Au4H27 | 14.657 | 19 | −85087.59254 | 3.2887 6.0668 | 0.474 | 0.0286 |
| VASP | r2scan | 330 | Rb4K1Mg9Au4H27 | 14.657 | 19 | −405.20103 |  | −0.212 | 0.0715 |
| VASP | r2scan+rvv10 | 330 | Rb4K1Mg9Au4H27 | 14.657 | 19 | −400.77783 |  | −0.630 | 0.0681 |
| Our DFT code | r2scan | 500 | Rb4K1Mg9Au4H27 | 14.657 | 10 | −85087.58514 | 3.2899 6.0684 | 0.479 | 0.0268 |
| Our DFT code | r2scan | 500 | Rb4K1Mg9Au4H27 | 14.657 | 36 | −85087.58526 | 3.2899 6.0684 | 0.479 | 0.0268 |
| Our DFT code | r2scan | 500 | Rb4K1Mg9Au4H27 | 14.657 | 10 | −85087.58514 | 3.2899 6.0684 |  |  |
| Our DFT code | r2scan | 500 | Rb4K1Mg9Au4H27 | 14.657 | 14 | −85087.58519 | 3.2899 6.0684 |  |  |

Its other runs
| Program | Run | Functional | Cutoff or basis | Atoms | k-mesh | Charge | Energy (eV) | Levels round the gap (eV) |
| --- | --- | --- | --- | --- | --- | --- | --- | --- |
| VASP | supercell | pbesol | 300 eV | 90 | one point |  | −264.69850 | −0.701 −0.611 1.700 1.861 |
| VASP | supercell | pbesol | 300 eV | 89 | one point | +1 | −262.15343 | −0.676 −0.556 1.641 1.771 |
| VASP | supercell | pbesol | 300 eV | 89 | one point | +1 | −262.07348 | −0.706 −0.486 1.627 1.854 |
| VASP | supercell | pbesol | 300 eV | 89 | one point | +1 | −261.45719 | −0.765 −0.563 1.615 1.851 |
| VASP | supercell | pbesol | 300 eV | 89 | one point | -1 | −259.04349 | −0.594 0.845 1.669 1.877 |
| VASP | supercell | pbesol | 300 eV | 89 | one point | -1 | −259.10238 | −0.530 1.460 1.695 2.028 |
| VASP | supercell | pbesol | 300 eV | 89 | one point |  | −260.63086 | −0.556 1.472 1.673 2.021; −0.716 −0.528 1.614 1.777 |
| VASP | supercell | pbesol | 300 eV | 89 | one point |  | −260.42722 | −0.617 1.040 1.740 2.061; −0.650 −0.599 1.310 1.753 |
| VASP | supercell | pbesol | 300 eV | 89 | one point |  | −260.63422 | −0.552 1.468 1.672 2.015; −0.720 −0.523 1.610 1.773 |
| VASP | supercell | r2scan+rvv10 | 330 eV | 90 | one point |  | −801.47904 | −1.062 −0.998 1.952 2.142 |
| VASP | supercell | r2scan+rvv10 | 330 eV | 89 | one point | +1 | −798.60582 | −1.097 −0.942 1.860 2.044 |
| VASP | supercell | r2scan+rvv10 | 330 eV | 89 | one point | -1 | −795.58253 | −0.860 0.798 1.920 2.140 |
| VASP | supercell | r2scan+rvv10 | 330 eV | 89 | one point |  | −796.69660 | −0.988 0.982 1.947 2.189; −0.991 −0.934 1.553 1.978 |
| VASP | supercell distorted for a carrier | pbesol | 300 eV | 89 | one point | +1 | −262.03782 | −0.710 −0.599 1.490 1.677 |
| VASP | supercell distorted for a carrier | pbesol | 300 eV | 89 | one point | +1 | −262.01005 | −0.693 −0.595 1.447 1.648 |
| VASP | supercell distorted for a carrier | pbesol | 300 eV | 89 | one point | +1 | −261.77508 | −0.721 −0.584 1.150 1.797 |
| VASP | supercell distorted for a carrier | pbesol | 300 eV | 89 | one point | +1 | −262.01486 | −0.705 −0.605 1.439 1.657 |
| VASP | supercell distorted for a carrier | r2scan+rvv10 | 330 eV | 89 | one point | +1 | −798.15540 | −1.134 −0.917 1.400 1.995 |
| VASP | supercell | pbesol | 300 eV | 89 | one point | +1 | −262.18169 | −0.678 −0.537 1.633 1.770 |
| VASP | supercell | pbesol | 300 eV | 90 | one point |  | −264.69454 | −0.685 −0.594 1.706 1.849 |
| VASP | supercell | hse06 | 330 eV | 89 | one point | +1 | −289.88543 | −1.445 −1.279 2.032 2.204 |
| VASP | supercell | hse06 | 330 eV | 90 | one point |  | −293.11197 | −1.421 −1.332 2.110 2.300 |
| VASP | supercell | hse06 | 330 eV | 89 | one point | -1 | −286.71755 | −1.283 0.600 2.075 2.305 |
